# Permittivity and Born charges: Na2Li2TiSiF12, polymorph F3

The nominal charges in Na2Li2TiSiF12 are Na +1, Li +1, Ti +4, Si +4 and F -1.

Settings, polymorph F3 of Na2Li2TiSiF12
Our DFT code, 500 eV, 0 K, no spin or spin–orbit coupling; structure and forces: r²SCAN+rVV10; field response: r²SCAN
share of the polymorph at 300 K that each stands for: ordering S20 (P2), 72%
error bars cover: the field's k-mesh and the tests of the frequencies, but not the field's cutoff; never the functional's error or temperature
not calculated: relaxation of the cell's shape, conduction, anharmonicity

Permittivity, ordering S20 (P2)
gap in this run: 5.44 eV
ε∞ principal values, at zero frequency and with local fields: 1.967  2.028  2.043
ε∞ mean: 2.01 ± 0.01 (field response in HSE06: 1.96)
static principal values: 4.66  5.41  5.57
static mean: 5.21 ± 0.02 (field response in HSE06: 5.19)

Mean Born charges (e)
element  Z*     assumed for the formula
Li       +1.03  +1
F        -0.99  -1
Na       +1.14  +1
Si       +3.45  +4
Ti       +4.06  +4

Modes that add most to the mean static permittivity
cm⁻¹   symmetry  adds  kinetic energy; motion
124.7  B         0.34  F 77%, Na 21%
186.6  A         0.26  F 58%, Na 41%
402.6  B         0.25  Li 79%, F 20%
all 51 real polar modes: 3.20
highest polar frequencies, which may be of different modes: 787 cm⁻¹ transverse, 825 longitudinal

Wall time and hardware
Our DFT code, r²SCAN, ε∞ and the Born charges: 18 atoms (P2 at rest), 4×4×2 k-points, 500 eV, 39 s on 16 CPU threads (Intel(R) Xeon(R) Processor @ 2.30GHz)
Our DFT code, HSE06, ε∞ and the Born charges: 18 atoms (P2 at rest), 3×3×2 k-points, 500 eV, 136 s on 16 CPU threads (Intel(R) Xeon(R) Processor)
Our DFT code, r²SCAN, ε∞ and the Born charges on the finer mesh: 18 atoms (P2 at rest), 6×5×3 k-points, 500 eV, 85 s on 16 CPU threads (Intel(R) Xeon(R) Processor @ 2.30GHz)
